# More states and competing phases in DFT: CsRbAgBrF2

DFT here is VASP in r²SCAN+rVV10.

CsAgBr2, as DFT relaxed it:
Cmcm; a 4.553, b 19.919, c 5.835, α 90.0, β 90.0, γ 90.0
Cs 4c 0.500 0.584 0.250
Ag 4c 0.000 0.700 0.750
Br 4c 0.500 0.932 0.250
Br 4c 0.500 0.776 0.750
Cs has 8 Br at 3.60–3.78 Å; Ag has 5 Br at 2.64–2.96 Å.

The relaxation of CsAgBr2 on the coarser k-mesh, printed by the script:
step   energy/eV  volume/Å³  force/(eV/Å)  pressure/GPa  cycles
   1  -152.30375    274.503        0.0742        -0.783      11
   2  -152.32141    269.049        0.0752        -0.398      12
   3  -152.33382    264.568         0.008         0.044      13

VASP's OSZICAR for CsAgBr2, on the final 5×4×3 k-mesh:
       N       E                     dE             d eps       ncg     rms          rms(c)
DAV:   1    -0.152385767484E+03   -0.15239E+03   -0.26277E+00  3696   0.130E+01    0.246E+00
DAV:   2    -0.152337821515E+03    0.47946E-01   -0.24394E-01  4400   0.816E+00    0.154E+00
DAV:   3    -0.152336683198E+03    0.11383E-02   -0.90207E-02  4400   0.270E+00    0.615E-01
DAV:   4    -0.152335633782E+03    0.10494E-02   -0.27755E-02  4120   0.276E+00    0.346E-01
DAV:   5    -0.152334998719E+03    0.63506E-03   -0.41724E-03  4168   0.936E-01    0.105E-01
DAV:   6    -0.152334961450E+03    0.37269E-04   -0.10137E-03  4424   0.370E-01    0.714E-02
DAV:   7    -0.152334975226E+03   -0.13776E-04   -0.16599E-04  3880   0.705E-02    0.226E-02
DAV:   8    -0.152334965840E+03    0.93858E-05   -0.14932E-05  3896   0.261E-02    0.181E-02
DAV:   9    -0.152334967146E+03   -0.13060E-05   -0.18741E-05  3224   0.576E-02
   1 F= -.15233497E+03 E0= -.15233497E+03  d E =-.271587E-22

Ag, as DFT relaxed it:
Fm-3m; a 4.077, b 4.077, c 4.077, α 90.0, β 90.0, γ 90.0
Ag 4a 0.000 0.000 0.000
Ag has 12 neighbours at 2.88 Å.

The relaxation of Ag on the coarser k-mesh, printed by the script:
step  energy/eV  volume/Å³  force/(eV/Å)  pressure/GPa  cycles
   1  -18.77805     17.445             0        -3.073       8
   2  -18.78303     16.865             0         0.526      11
   3  -18.78316     16.947             0        -0.042      11

VASP's OSZICAR for Ag, on the final 14×14×14 k-mesh:
       N       E                     dE             d eps       ncg     rms          rms(c)
DAV:   1    -0.187787580766E+02   -0.18779E+02   -0.31800E-01  8416   0.785E+00    0.956E-01
DAV:   2    -0.187648944298E+02    0.13864E-01   -0.16032E-02  7904   0.272E+00    0.458E-01
DAV:   3    -0.187645590212E+02    0.33541E-03   -0.11151E-03  6632   0.341E-01    0.224E-01
DAV:   4    -0.187640733439E+02    0.48568E-03   -0.45088E-04  7256   0.281E-01    0.179E-02
DAV:   5    -0.187640850619E+02   -0.11718E-04   -0.10723E-05  6832   0.247E-02    0.825E-03
DAV:   6    -0.187640863339E+02   -0.12720E-05   -0.80777E-07  6624   0.837E-03    0.156E-03
DAV:   7    -0.187640861601E+02    0.17378E-06   -0.16397E-07  5536   0.361E-03
   1 F= -.18764086E+02 E0= -.18763301E+02  d E =-.157020E-02

Cs2AgBr3, as DFT relaxed it:
Pnma; a 13.658, b 4.692, c 14.284, α 90.0, β 90.0, γ 90.0
Cs 4c 0.987 0.750 0.175
Cs 4c 0.176 0.250 0.482
Ag 4c 0.256 0.250 0.196
Br 4c 0.134 0.250 0.049
Br 4c 0.223 0.750 0.290
Br 4c 0.443 0.250 0.139
Cs has 7 Br at 3.58–3.67 Å; Ag has 4 Br at 2.68–2.74 Å.

The relaxation of Cs2AgBr3 on the coarser k-mesh, printed by the script:
step   energy/eV  volume/Å³  force/(eV/Å)  pressure/GPa  cycles
   1  -478.24584    950.005          0.02        -0.517      10
   2  -478.29179    931.128        0.0208        -0.226      13
   3  -478.30514    915.377        0.0047         0.044      10

VASP's OSZICAR for Cs2AgBr3, on the final 5×2×2 k-mesh:
       N       E                     dE             d eps       ncg     rms          rms(c)
DAV:   1    -0.478435985050E+03   -0.47844E+03   -0.67016E+00  4350   0.109E+01    0.429E+00
DAV:   2    -0.478349618545E+03    0.86367E-01   -0.48220E-01  5880   0.685E+00    0.282E+00
DAV:   3    -0.478349973316E+03   -0.35477E-03   -0.17793E-01  5250   0.202E+00    0.104E+00
DAV:   4    -0.478348256383E+03    0.17169E-02   -0.49456E-02  5400   0.244E+00    0.553E-01
DAV:   5    -0.478348391226E+03   -0.13484E-03   -0.96274E-03  5595   0.510E-01    0.256E-01
DAV:   6    -0.478347910197E+03    0.48103E-03   -0.25300E-03  5415   0.552E-01    0.143E-01
DAV:   7    -0.478348058459E+03   -0.14826E-03   -0.10610E-03  4860   0.105E-01    0.665E-02
DAV:   8    -0.478348023598E+03    0.34861E-04   -0.66551E-05  4350   0.598E-02    0.392E-02
DAV:   9    -0.478348031178E+03   -0.75804E-05   -0.87219E-05  4305   0.610E-02    0.849E-03
DAV:  10    -0.478348030617E+03    0.56123E-06   -0.53246E-06  2340   0.164E-02
   1 F= -.47834803E+03 E0= -.47834803E+03  d E =-.742453E-17

Cs5RbF6, as DFT relaxed it:
C2/m; a 7.220, b 12.504, c 7.215, α 90.0, β 109.5, γ 90.0
Cs 4h 0.500 0.668 0.500
Cs 4g 0.500 0.834 0.000
Cs 2d 0.500 0.000 0.500
Rb 2a 0.000 0.000 0.000
F 8j 0.241 0.840 0.243
F 4i 0.239 0.000 0.755
Cs has 6 F at 2.94–3.04 Å; Rb has 6 F at 2.85–2.86 Å.

The relaxation of Cs5RbF6 on the coarser k-mesh, printed by the script:
step   energy/eV  volume/Å³  force/(eV/Å)  pressure/GPa  cycles
   1  -198.86059     316.86        0.0116        -0.796      12
   2    -198.882    310.565        0.0117        -0.292      14
   3  -198.88482    307.036        0.0014         0.045      14

VASP's OSZICAR for Cs5RbF6, on the final 4×4×4 k-mesh:
       N       E                     dE             d eps       ncg     rms          rms(c)
DAV:   1    -0.198933066389E+03   -0.19893E+03   -0.32425E+00  3592   0.177E+01    0.456E+00
DAV:   2    -0.198883361548E+03    0.49705E-01   -0.30798E-01  5448   0.505E+00    0.557E+00
DAV:   3    -0.198885133979E+03   -0.17724E-02   -0.20918E-02  4592   0.756E-01    0.561E+00
DAV:   4    -0.198884891992E+03    0.24199E-03   -0.18755E-03  5928   0.308E-01    0.495E+00
DAV:   5    -0.198889686477E+03   -0.47945E-02   -0.44519E-02  5560   0.992E-01    0.721E+00
DAV:   6    -0.198887675504E+03    0.20110E-02   -0.39191E-03  4680   0.406E-01    0.618E+00
DAV:   7    -0.198886426579E+03    0.12489E-02   -0.10628E-03  5392   0.184E-01    0.490E+00
DAV:   8    -0.198886788909E+03   -0.36233E-03   -0.35885E-02  5808   0.100E+00    0.920E+00
DAV:   9    -0.198884739807E+03    0.20491E-02   -0.16898E-02  5206   0.493E-01    0.904E-01
DAV:  10    -0.198884787524E+03   -0.47717E-04   -0.48684E-04  4824   0.100E-01    0.910E-02
DAV:  11    -0.198884803834E+03   -0.16310E-04   -0.11465E-04  4470   0.280E-02    0.326E-01
DAV:  12    -0.198884800484E+03    0.33497E-05   -0.90678E-06  3568   0.149E-02
   1 F= -.19888480E+03 E0= -.19888480E+03  d E =-.230320E-11

CsRb5F6, as DFT relaxed it:
C2/m; a 6.930, b 11.991, c 6.927, α 90.0, β 109.5, γ 90.0
Cs 2a 0.000 0.000 0.000
Rb 4h 0.500 0.666 0.500
Rb 4g 0.500 0.833 0.000
Rb 2d 0.500 0.000 0.500
F 8j 0.742 0.827 0.745
F 4i 0.741 0.000 0.256
Cs has 6 F at 2.91–2.92 Å; Rb has 6 F at 2.74–2.85 Å.

The relaxation of CsRb5F6 on the coarser k-mesh, printed by the script:
step   energy/eV  volume/Å³  force/(eV/Å)  pressure/GPa  cycles
   1   -157.3075    276.756        0.0143        -0.541      11
   2  -157.31671    271.257        0.0155         0.062      15

VASP's OSZICAR for CsRb5F6, on the final 4×4×4 k-mesh:
       N       E                     dE             d eps       ncg     rms          rms(c)
DAV:   1    -0.157351175527E+03   -0.15735E+03   -0.20975E+00  4004   0.788E+00    0.958E+00
DAV:   2    -0.157313409942E+03    0.37766E-01   -0.35631E-01  5464   0.441E+00    0.208E+00
DAV:   3    -0.157315268598E+03   -0.18587E-02   -0.40748E-02  5528   0.963E-01    0.210E+00
DAV:   4    -0.157316247437E+03   -0.97884E-03   -0.55865E-03  6040   0.456E-01    0.305E+00
DAV:   5    -0.157316605101E+03   -0.35766E-03   -0.15170E-03  4548   0.210E-01    0.613E-01
DAV:   6    -0.157316574991E+03    0.30110E-04   -0.36373E-04  5232   0.156E-01    0.302E-01
DAV:   7    -0.157316562682E+03    0.12309E-04   -0.53398E-05  5240   0.395E-02    0.216E-01
DAV:   8    -0.157316557010E+03    0.56715E-05   -0.22459E-05  3856   0.289E-02    0.158E-01
DAV:   9    -0.157316558536E+03   -0.15253E-05   -0.78321E-06  3150   0.195E-02
   1 F= -.15731656E+03 E0= -.15731656E+03  d E =-.278731E-21

CsRb4F5, as DFT relaxed it:
C2/m; a 13.285, b 4.012, c 9.812, α 90.0, β 119.5, γ 90.0
Cs 2a 0.000 0.000 0.000
Rb 4i 0.098 0.500 0.402
Rb 4i 0.201 0.000 0.796
F 4i 0.703 0.500 0.310
F 4i 0.893 0.500 0.106
F 2c 0.000 0.000 0.500
Cs has 6 F at 2.91–2.94 Å; Rb has 6 F at 2.76–2.85 Å.

The relaxation of CsRb4F5 on the coarser k-mesh, printed by the script:
step   energy/eV  volume/Å³  force/(eV/Å)  pressure/GPa  cycles
   1  -132.81946    232.212        0.0485        -0.582      12
   2  -132.82803    227.599        0.0474         0.007      13
   3  -132.82979    227.662         0.005         0.012      18

VASP's OSZICAR for CsRb4F5, on the final 6×4×3 k-mesh:
       N       E                     dE             d eps       ncg     rms          rms(c)
DAV:   1    -0.132849352441E+03   -0.13285E+03   -0.17900E+00  5472   0.897E+00    0.397E+00
DAV:   2    -0.132831112338E+03    0.18240E-01   -0.30342E-01  7416   0.476E+00    0.615E+00
DAV:   3    -0.132830960165E+03    0.15217E-03   -0.32046E-02  7384   0.935E-01    0.337E+00
DAV:   4    -0.132830175541E+03    0.78462E-03   -0.87547E-03  8096   0.564E-01    0.186E+00
DAV:   5    -0.132830004596E+03    0.17094E-03   -0.40766E-03  7336   0.510E-01    0.200E+00
DAV:   6    -0.132829919696E+03    0.84900E-04   -0.90750E-04  6576   0.232E-01    0.136E+00
DAV:   7    -0.132829811181E+03    0.10852E-03   -0.35243E-04  7856   0.155E-01    0.252E-01
DAV:   8    -0.132829794214E+03    0.16967E-04   -0.50589E-05  6440   0.484E-02    0.175E-01
DAV:   9    -0.132829766810E+03    0.27404E-04   -0.33076E-05  6280   0.762E-02    0.140E-01
DAV:  10    -0.132829766220E+03    0.59041E-06   -0.22047E-05  6064   0.327E-02
   1 F= -.13282977E+03 E0= -.13282977E+03  d E =-.395010E-20

Cs4RbF5, as DFT relaxed it:
I4/m; a 9.301, b 9.301, c 5.892, α 90.0, β 90.0, γ 90.0
Cs 8h 0.201 0.597 0.000
Rb 2a 0.000 0.000 0.000
F 8h 0.213 0.596 0.500
F 2b 0.000 0.000 0.500
Cs has 6 F at 2.93–3.04 Å; Rb has 6 F at 2.82–2.95 Å.

The relaxation of Cs4RbF5 on the coarser k-mesh, printed by the script:
step   energy/eV  volume/Å³  force/(eV/Å)  pressure/GPa  cycles
   1  -163.97792    261.992        0.0157        -0.732      11
   2  -163.99306    256.787        0.0151        -0.205      13
   3  -163.99448    254.867        0.0022         0.011      14

VASP's OSZICAR for Cs4RbF5, on the final 5×4×4 k-mesh:
       N       E                     dE             d eps       ncg     rms          rms(c)
DAV:   1    -0.164140344227E+03   -0.16414E+03   -0.29639E+00  5238   0.881E+00    0.772E+00
DAV:   2    -0.163989358093E+03    0.15099E+00   -0.90309E-01  6704   0.856E+00    0.258E+00
DAV:   3    -0.163993750721E+03   -0.43926E-02   -0.95232E-02  6675   0.138E+00    0.249E+00
DAV:   4    -0.163994411265E+03   -0.66054E-03   -0.59956E-03  7528   0.597E-01    0.238E+00
DAV:   5    -0.163994563136E+03   -0.15187E-03   -0.29918E-03  6571   0.504E-01    0.677E-01
DAV:   6    -0.163994591341E+03   -0.28206E-04   -0.20330E-04  7088   0.106E-01    0.631E-01
DAV:   7    -0.163994588441E+03    0.29001E-05   -0.77520E-05  6304   0.558E-02    0.291E-01
DAV:   8    -0.163994584524E+03    0.39177E-05   -0.22331E-05  6736   0.388E-02    0.116E-01
DAV:   9    -0.163994580298E+03    0.42251E-05   -0.22153E-06  3168   0.184E-02    0.124E-01
DAV:  10    -0.163994578666E+03    0.16321E-05   -0.12585E-05  4152   0.184E-02
   1 F= -.16399458E+03 E0= -.16399458E+03  d E =-.246620E-11

CsRbF2, as DFT relaxed it:
R-3m; a 4.081, b 4.081, c 20.023, α 90.0, β 90.0, γ 120.0
Cs 3b 0.333 0.667 0.167
Rb 3a 0.000 0.000 0.000
F 6c 0.000 0.000 0.256
Cs has 6 F at 2.96 Å; Rb has 6 F at 2.82 Å.

The relaxation of CsRbF2 on the coarser k-mesh, printed by the script:
step  energy/eV  volume/Å³  force/(eV/Å)  pressure/GPa  cycles
   1  -59.35766     98.384        0.0271        -0.638      12
   2  -59.36183      96.43        0.0266         -0.05      12
   3  -59.36204     96.281        0.0003        -0.003      15

VASP's OSZICAR for CsRbF2, on the final 7×7×4 k-mesh:
       N       E                     dE             d eps       ncg     rms          rms(c)
DAV:   1    -0.593638291356E+02   -0.59364E+02   -0.61511E-01  4648   0.655E+00    0.880E+00
DAV:   2    -0.593635254896E+02    0.30365E-03   -0.53729E-02  7168   0.178E+00    0.613E+00
DAV:   3    -0.593639303445E+02   -0.40485E-03   -0.22507E-02  5840   0.724E-01    0.831E+00
DAV:   4    -0.593627769705E+02    0.11534E-02   -0.11069E-02  6312   0.427E-01    0.112E+00
DAV:   5    -0.593626977535E+02    0.79217E-04   -0.55711E-04  6456   0.202E-01    0.313E-01
DAV:   6    -0.593626826392E+02    0.15114E-04   -0.13865E-04  6752   0.786E-02    0.238E-01
DAV:   7    -0.593626815472E+02    0.10920E-05   -0.10931E-05  6792   0.200E-02
   1 F= -.59362682E+02 E0= -.59362682E+02  d E =-.191829E-11

Cs2RbF3, as DFT relaxed it:
Immm; a 4.117, b 5.846, c 12.403, α 90.0, β 90.0, γ 90.0
Cs 4j 0.500 0.000 0.668
Rb 2b 0.500 0.000 0.000
F 2c 0.500 0.500 0.000
F 4i 0.500 0.500 0.654
Cs has 6 F at 2.93–3.01 Å; Rb has 6 F at 2.81–2.92 Å.

The relaxation of Cs2RbF3 on the coarser k-mesh, printed by the script:
step  energy/eV  volume/Å³  force/(eV/Å)  pressure/GPa  cycles
   1  -94.22094    153.375        0.0169         -0.74      11
   2  -94.22979    150.328        0.0181        -0.199      13
   3  -94.23057    149.268        0.0015         0.009      17

VASP's OSZICAR for Cs2RbF3, on the final 6×5×4 k-mesh:
       N       E                     dE             d eps       ncg     rms          rms(c)
DAV:   1    -0.942510702311E+02   -0.94251E+02   -0.14594E+00  5615   0.142E+01    0.361E+00
DAV:   2    -0.942304421008E+02    0.20628E-01   -0.11845E-01  7324   0.374E+00    0.149E+00
DAV:   3    -0.942308879737E+02   -0.44587E-03   -0.93613E-03  7305   0.623E-01    0.166E+00
DAV:   4    -0.942309938434E+02   -0.10587E-03   -0.14048E-03  6524   0.247E-01    0.106E+00
DAV:   5    -0.942310615550E+02   -0.67712E-04   -0.29471E-04  6682   0.192E-01    0.375E-01
DAV:   6    -0.942310740984E+02   -0.12543E-04   -0.50249E-05  7356   0.420E-02    0.408E-02
DAV:   7    -0.942310733322E+02    0.76621E-06   -0.22229E-06  4402   0.134E-02
   1 F= -.94231073E+02 E0= -.94231073E+02  d E =-.998815E-20
